# A search for the first reaction for S1: Na5SbO

Its self-consistent runs, the preliminary ones and those for corrections included. Energies and band edges depend on the cutoff and k-points, and different programs and functionals share no zero
| Program | Functional | Cutoff (eV) | Cell | Å³/atom | k-points | Energy (eV) | Pressure (GPa) | Largest force (eV/Å) |
| --- | --- | --- | --- | --- | --- | --- | --- | --- |
| VASP | r2scan+rvv10 (spin) | 500 | Na2O1 | 13.767 | 10 | −16.54426 |  | 0.0000 |
| VASP | r2scan+rvv10 | 600 | Na2O1 | 13.576 | 8 | −16.54384 | −0.017 | 0.0000 |
| VASP | r2scan+rvv10 | 600 | Na2O1 | 13.576 | 29 | −16.54560 | 0.182 | 0.0000 |
| VASP | r2scan+rvv10 (spin) | 500 | Na6Sb2 | 29.037 | 8 | −74.83797 |  | 0.0082 |
| VASP | r2scan+rvv10 | 600 | Na6Sb2 | 28.621 | 8 | −74.84771 | −0.001 | 0.0019 |
| VASP | r2scan+rvv10 | 600 | Na6Sb2 | 28.621 | 21 | −74.87872 | 0.055 | 0.0013 |
| VASP | r2scan+rvv10 | 600 | O1H2 | 650.000 | 1 | −15.06425 | −0.002 | 0.0013 |
| VASP | r2scan+rvv10 | 600 | O1H2 | 650.000 | 1 | −15.06427 | −0.002 | 0.0012 |
| VASP | r2scan+rvv10 (spin) | 500 | H24O12 | 7.553 | 6 | −189.25167 |  | 0.1471 |
| VASP | r2scan+rvv10 | 600 | H24O12 | 7.623 | 6 | −189.36414 | 0.038 | 0.0126 |
| VASP | r2scan+rvv10 | 600 | H24O12 | 7.623 | 16 | −189.36403 | −0.232 | 0.0126 |
| VASP | r2scan+rvv10 (spin) | 500 | H24O12 | 7.799 | 6 | −189.14530 |  | 0.1302 |
| VASP | r2scan+rvv10 | 600 | H24O12 | 7.701 | 6 | −189.29033 | 0.054 | 0.0072 |
| VASP | r2scan+rvv10 | 600 | H24O12 | 7.701 | 18 | −189.29000 | −0.189 | 0.0077 |
| VASP | r2scan+rvv10 (spin) | 500 | H8O4 | 6.227 | 12 | −63.04217 |  | 0.1829 |
| VASP | r2scan+rvv10 | 600 | H8O4 | 6.064 | 12 | −63.09340 | 0.126 | 0.0226 |
| VASP | r2scan+rvv10 | 600 | H8O4 | 6.064 | 40 | −63.09294 | −0.169 | 0.0225 |
| VASP | r2scan+rvv10 (spin) | 500 | Na4H4O4 | 9.516 | 16 | −67.56672 |  | 0.1067 |
| VASP | r2scan+rvv10 | 600 | Na4H4O4 | 9.216 | 12 | −67.60481 | −0.008 | 0.0112 |
| VASP | r2scan+rvv10 | 600 | Na4H4O4 | 9.216 | 45 | −67.60404 | −0.014 | 0.0124 |
